# Charges and bonding: Rb3SrCaCdCl9, polymorph S1112

Calculated with VASP (r²SCAN+rVV10, r²SCAN and HSE06).

The nominal charges in Rb3SrCaCdCl9 are Rb +1, Sr +2, Ca +2, Cd +2 and Cl -1.

Charges and bonding of Rb3SrCaCdCl9 in polymorph S1112
Structure: S1112 (P1), 60 atoms
Method: Bader basins of the density in r²SCAN with rVV10, by critic2

Bader charges (e) and basin volumes (Å³), as each element's mean (± is the change with lighter settings and to HSE06, and at least 0.01)
Rb: +0.88 ± 0.01, nominal charge +1, volume 29.4
Sr: +1.61 ± 0.01, nominal charge +2, volume 18.3
Ca: +1.59 ± 0.01, nominal charge +2, volume 13.0
Cd: +1.23 ± 0.01, nominal charge +2, volume 15.8
Cl: -0.78 ± 0.01, nominal charge -1, volume 34.7, sites from -0.83 to -0.71
Nominal charges are assumed with the formula, for every polymorph alike, and need not be this structure's oxidation states

Hirshfeld charges (e), as each element's mean
Rb +0.26, Sr +0.31, Ca +0.25, Cd +0.46, Cl -0.20

Least density on the line between neighbours (e/Å³), as a mean, with their mean distance and the ELF there
Cd–Cl: 0.30 at 2.63 Å, ELF 0.15
Ca–Cl: 0.20 at 2.71 Å, ELF 0.08
Sr–Cl: 0.19 at 2.84 Å, ELF 0.08
Rb–Cl: 0.06 at 3.48 Å, ELF 0.03
Rb–Cd: 0.02 at 4.20 Å, ELF 0.01
Rb–Sr: 0.02 at 4.37 Å, ELF 0.01

Range of the smooth density's electrostatic energy at the nuclei, among each element's sites (eV; not core levels: no exchange, correlation or one-centre terms)
Rb 0.33, Sr 0.22, Ca 0.22, Cd 0.13, Cl 0.66

Wall time and hardware
Rough PBE steps, only to start the orbitals (for the charges; the 3 starts that it took to settle the electrons), in VASP at 600 eV, 60 atoms of S1112 (P1), 4 k-points, 300 bands: 1089 s on 16 CPU cores (AMD EPYC)
r²SCAN+rVV10, self-consistent (for the charges; the 4 passes that it took to settle the electrons), in VASP at 600 eV, 60 atoms of S1112 (P1), 4 k-points, 300 bands: 10201 s on 16 CPU cores (AMD EPYC)
r²SCAN+rVV10, ELF of converged orbitals (for the charges), in VASP at 600 eV, 60 atoms of S1112 (P1), 4 k-points, 300 bands: 14 s on 16 CPU cores (AMD EPYC)
Rough PBE steps, only to start the orbitals (for the charges' error bars; the 3 starts that it took to settle the electrons), in VASP at 500 eV, 60 atoms of S1112 (P1), 1 k-point, 300 bands: 176 s on 16 CPU cores (AMD EPYC)
r²SCAN, self-consistent (for the charges' error bars; the 4 passes that it took to settle the electrons), in VASP at 500 eV, 60 atoms of S1112 (P1), 1 k-point, 300 bands: 532 s on 16 CPU cores (AMD EPYC)
HSE06, self-consistent from converged r²SCAN orbitals (for the charges' error bars), in VASP at 500 eV, 60 atoms of S1112 (P1), 1 k-point, 256 bands: 389 s on 16 CPU cores (AMD EPYC)
Bader basins in critic2, 60 atoms of S1112 (P1), grid 160×160×256: 20.9 s with 16 CPU threads (AMD EPYC)
Hirshfeld charges in critic2, 60 atoms of S1112 (P1), grid 160×160×256: 36.5 s with 16 CPU threads (AMD EPYC)
